# A comparison of methods: Lu3B8Sb5O24 (part 1 of 2)

The nominal charges in Lu3B8Sb5O24 are Lu +3, B +3, Sb +3 and O -2.

VASP's OUTCAR for polymorph F1, relaxed in r2SCAN+D3(BJ)
  FREE ENERGIE OF THE ION-ELECTRON SYSTEM (eV)
  ---------------------------------------------------
  free  energy   TOTEN  =      -546.49397020 eV
  energy  without entropy=     -546.49397020  energy(sigma->0) =     -546.49397020
 Edisp (eV)   -3.56785
  in kB      -0.46341    -0.52480    -0.83425     0.15875    -0.00346    -0.13029
  external pressure =       -0.61 kB  Pullay stress =        0.00 kB
 VOLUME and BASIS-vectors are now :
 -----------------------------------------------------------------------------
  energy-cutoff  :      600.00
  volume of cell :      441.77
      direct lattice vectors                 reciprocal lattice vectors
     6.305328336 -0.000000000 -0.000000000     0.158596023 -0.021646509  0.001216368
     0.864831290  6.336301460 -0.000000000     0.000000000  0.157820774 -0.015825939
     0.066533759  1.108805209 11.057321508     0.000000000 -0.000000000  0.090437815
  length of vectors
     6.305328336  6.395048816 11.112975959     0.160071076  0.158612285  0.090437815

VASP's OUTCAR for polymorph F1, relaxed in r2SCAN+D4
  FREE ENERGIE OF THE ION-ELECTRON SYSTEM (eV)
  ---------------------------------------------------
  free  energy   TOTEN  =      -546.12803971 eV
  energy  without entropy=     -546.12803971  energy(sigma->0) =     -546.12803971
  Edisp (eV):   -3.19098
  in kB       0.78732     0.60138     0.47500     0.22220    -0.03029    -0.11926
  external pressure =        0.62 kB  Pullay stress =        0.00 kB
 VOLUME and BASIS-vectors are now :
 -----------------------------------------------------------------------------
  energy-cutoff  :      600.00
  volume of cell :      443.02
      direct lattice vectors                 reciprocal lattice vectors
     6.310996373  0.000000000 -0.000000000     0.158453585 -0.021570178  0.001187475
     0.863556486  6.343648189  0.000000000    -0.000000000  0.157637998 -0.015693135
     0.067034603  1.101630184 11.065907141     0.000000000 -0.000000000  0.090367648
  length of vectors
     6.310996373  6.402156055 11.120808584     0.159919421  0.158417211  0.090367648

VASP's OUTCAR for polymorph F1, relaxed in r2SCAN+rVV10
  FREE ENERGIE OF THE ION-ELECTRON SYSTEM (eV)
  ---------------------------------------------------
  free  energy   TOTEN  =      -534.38833813 eV
  energy  without entropy=     -534.38833813  energy(sigma->0) =     -534.38833813
  in kB      -4.11875    -4.05511    -4.13627    -0.02461     0.09410    -0.05568
  external pressure =       -4.10 kB  Pullay stress =        0.00 kB
 VOLUME and BASIS-vectors are now :
 -----------------------------------------------------------------------------
  energy-cutoff  :      600.00
  volume of cell :      441.88
      direct lattice vectors                 reciprocal lattice vectors
     6.303357907 -0.000000000 -0.000000000     0.158645600 -0.021662052  0.001261708
     0.865456518  6.338313106  0.000000000     0.000000000  0.157770685 -0.015891856
     0.064155951  1.114047753 11.060009686     0.000000000 -0.000000000  0.090415834
  length of vectors
     6.303357907  6.397126543 11.116160876     0.160122650  0.158569039  0.090415834

VASP's OUTCAR for polymorph S11, relaxed in r2SCAN+D3(BJ)
  FREE ENERGIE OF THE ION-ELECTRON SYSTEM (eV)
  ---------------------------------------------------
  free  energy   TOTEN  =      -546.59801635 eV
  energy  without entropy=     -546.59801635  energy(sigma->0) =     -546.59801635
 Edisp (eV)   -3.30126
  in kB       0.05712     0.05951     0.02650     0.02894     0.08182     0.05149
  external pressure =        0.05 kB  Pullay stress =        0.00 kB
 VOLUME and BASIS-vectors are now :
 -----------------------------------------------------------------------------
  energy-cutoff  :      600.00
  volume of cell :      477.14
      direct lattice vectors                 reciprocal lattice vectors
     8.078224699 -0.001032277 -0.002042260     0.123776816 -0.039945810 -0.030277248
     2.484686214  7.701308378 -0.002921355     0.000008675  0.129833390 -0.031312152
     2.472441564  1.849137769  7.667990154     0.000032969  0.000038825  0.130392276
  length of vectors
     8.078225023  8.092207662  8.266217441     0.133540554  0.133555831  0.130392286

VASP's OUTCAR for polymorph S11, relaxed in r2SCAN+D4
  FREE ENERGIE OF THE ION-ELECTRON SYSTEM (eV)
  ---------------------------------------------------
  free  energy   TOTEN  =      -546.33411817 eV
  energy  without entropy=     -546.33411817  energy(sigma->0) =     -546.33411817
  Edisp (eV):   -3.01636
  in kB      -5.46546    -5.59367    -5.62188     0.09270     0.02098     0.03758
  external pressure =       -5.56 kB  Pullay stress =        0.00 kB
 VOLUME and BASIS-vectors are now :
 -----------------------------------------------------------------------------
  energy-cutoff  :      600.00
  volume of cell :      480.32
      direct lattice vectors                 reciprocal lattice vectors
     8.101153024  0.000754585  0.000545024     0.123444962 -0.039859729 -0.030174344
     2.494829296  7.725962465  0.000640938    -0.000009957  0.129439517 -0.031213337
     2.473587387  1.850867138  7.674626974    -0.000008766 -0.000007979  0.130304242
  length of vectors
     8.101153078  8.118784985  8.273103584     0.133183886  0.133149769  0.130304243

VASP's OUTCAR for polymorph S11, relaxed in r2SCAN+rVV10
  FREE ENERGIE OF THE ION-ELECTRON SYSTEM (eV)
  ---------------------------------------------------
  free  energy   TOTEN  =      -534.37109552 eV
  energy  without entropy=     -534.37109552  energy(sigma->0) =     -534.37109552
  in kB       1.16519     1.02051     0.81715     0.01352    -0.02377    -0.01752
  external pressure =        1.00 kB  Pullay stress =        0.00 kB
 VOLUME and BASIS-vectors are now :
 -----------------------------------------------------------------------------
  energy-cutoff  :      600.00
  volume of cell :      477.03
      direct lattice vectors                 reciprocal lattice vectors
     8.078695025 -0.003764312  0.006005169     0.123786179 -0.040017843 -0.030212340
     2.489399559  7.697437927  0.003918754     0.000083804  0.129902195 -0.031312726
     2.469920728  1.847795707  7.672270670    -0.000096932 -0.000035028  0.130379151
  length of vectors
     8.078698134  8.089973805  8.269135058     0.133556099  0.133622880  0.130379192

VASP's OUTCAR for polymorph S26, relaxed in r2SCAN+D3(BJ)
  FREE ENERGIE OF THE ION-ELECTRON SYSTEM (eV)
  ---------------------------------------------------
  free  energy   TOTEN  =      -546.55891807 eV
  energy  without entropy=     -546.55891807  energy(sigma->0) =     -546.55891807
 Edisp (eV)   -3.30328
  in kB       0.15366     0.01151     0.06514     0.10492    -0.03711     0.01455
  external pressure =        0.08 kB  Pullay stress =        0.00 kB
 VOLUME and BASIS-vectors are now :
 -----------------------------------------------------------------------------
  energy-cutoff  :      600.00
  volume of cell :      477.39
      direct lattice vectors                 reciprocal lattice vectors
     8.084909943  0.003061882  0.003795074     0.123717966 -0.041015593 -0.032418520
     2.557524764  7.712027725  0.003034409    -0.000035317  0.129690862 -0.029397009
     2.582759424  1.736798942  7.659137500    -0.000061288 -0.000031058  0.130590714
  length of vectors
     8.084911414  8.125042385  8.267375886     0.134310739  0.132980845  0.130590732

VASP's OUTCAR for polymorph S26, relaxed in r2SCAN+D4
  FREE ENERGIE OF THE ION-ELECTRON SYSTEM (eV)
  ---------------------------------------------------
  free  energy   TOTEN  =      -546.28953030 eV
  energy  without entropy=     -546.28953030  energy(sigma->0) =     -546.28953030
  Edisp (eV):   -3.02432
  in kB       0.64649     0.90568     0.87506    -0.04043    -0.04437    -0.02912
  external pressure =        0.81 kB  Pullay stress =        0.00 kB
 VOLUME and BASIS-vectors are now :
 -----------------------------------------------------------------------------
  energy-cutoff  :      600.00
  volume of cell :      479.26
      direct lattice vectors                 reciprocal lattice vectors
     8.108470391  0.000000000 -0.000000000     0.123327823 -0.041129498 -0.032508930
     2.574385856  7.719360037 -0.000000000    -0.000000000  0.129544418 -0.029590202
     2.601584487  1.748946967  7.656802050     0.000000000  0.000000000  0.130602828
  length of vectors
     8.108470391  8.137320316  8.273673608     0.134008276  0.132880910  0.130602828

VASP's OUTCAR for polymorph S26, relaxed in r2SCAN+rVV10
  FREE ENERGIE OF THE ION-ELECTRON SYSTEM (eV)
  ---------------------------------------------------
  free  energy   TOTEN  =      -534.33188045 eV
  energy  without entropy=     -534.33188045  energy(sigma->0) =     -534.33188045
  in kB      -3.18986    -2.96190    -3.24407     0.07291     0.09763    -0.03526
  external pressure =       -3.13 kB  Pullay stress =        0.00 kB
 VOLUME and BASIS-vectors are now :
 -----------------------------------------------------------------------------
  energy-cutoff  :      600.00
  volume of cell :      475.09
      direct lattice vectors                 reciprocal lattice vectors
     8.110302810 -0.025502064 -0.009813978     0.123134867 -0.041145033 -0.029514959
     2.552641121  7.641218157 -0.002678211     0.000371920  0.130733599 -0.032360862
     2.465774009  1.887912340  7.655254960     0.000157988 -0.000007010  0.130580063
  length of vectors
     8.110348842  8.056314219  8.261185324     0.133139934  0.134679760  0.130580158

VASP's OUTCAR for polymorph S44, relaxed in r2SCAN+D3(BJ)
  FREE ENERGIE OF THE ION-ELECTRON SYSTEM (eV)
  ---------------------------------------------------
  free  energy   TOTEN  =      -546.49144668 eV
  energy  without entropy=     -546.49144668  energy(sigma->0) =     -546.49144668
 Edisp (eV)   -3.29048
  in kB      -1.56045    -1.57254    -1.46446    -0.04378     0.04200    -0.06130
  external pressure =       -1.53 kB  Pullay stress =        0.00 kB
 VOLUME and BASIS-vectors are now :
 -----------------------------------------------------------------------------
  energy-cutoff  :      600.00
  volume of cell :      478.83
      direct lattice vectors                 reciprocal lattice vectors
     7.937764153  0.000000000 -0.000000000     0.125980059 -0.041387445 -0.032092733
     2.555034338  7.777319344 -0.000000000    -0.000000000  0.128579007 -0.029997685
     2.570324075  1.809533404  7.756198846     0.000000000  0.000000000  0.128929134
  length of vectors
     7.937764153  8.186262679  8.368966336     0.136432546  0.132031898  0.128929134

VASP's OUTCAR for polymorph S44, relaxed in r2SCAN+D4
  FREE ENERGIE OF THE ION-ELECTRON SYSTEM (eV)
  ---------------------------------------------------
  free  energy   TOTEN  =      -546.23025522 eV
  energy  without entropy=     -546.23025522  energy(sigma->0) =     -546.23025522
  Edisp (eV):   -3.00663
  in kB      -8.14458    -8.15454    -8.09336    -0.05226    -0.03961     0.08564
  external pressure =       -8.13 kB  Pullay stress =        0.00 kB
 VOLUME and BASIS-vectors are now :
 -----------------------------------------------------------------------------
  energy-cutoff  :      600.00
  volume of cell :      482.30
      direct lattice vectors                 reciprocal lattice vectors
     7.959983339  0.005935571  0.000884412     0.125662911 -0.041487010 -0.032140469
     2.579418214  7.811220112  0.002272310    -0.000092142  0.128060170 -0.030146260
     2.588287428  1.828495272  7.759467641    -0.000014296 -0.000032773  0.128887312
  length of vectors
     7.959985601  8.226090391  8.381644518     0.136181309  0.131560680  0.128887317

VASP's OUTCAR for polymorph S44, relaxed in r2SCAN+rVV10
  FREE ENERGIE OF THE ION-ELECTRON SYSTEM (eV)
  ---------------------------------------------------
  free  energy   TOTEN  =      -534.26041530 eV
  energy  without entropy=     -534.26041530  energy(sigma->0) =     -534.26041530
  in kB      -3.95535    -4.01857    -4.08340    -0.04778     0.13559    -0.04727
  external pressure =       -4.02 kB  Pullay stress =        0.00 kB
 VOLUME and BASIS-vectors are now :
 -----------------------------------------------------------------------------
  energy-cutoff  :      600.00
  volume of cell :      474.89
      direct lattice vectors                 reciprocal lattice vectors
     7.913731943 -0.000629177  0.000393151     0.126360940 -0.041232135 -0.031920708
     2.522213886  7.730653913 -0.001317343     0.000011766  0.129346241 -0.029831226
     2.544867267  1.789929551  7.762020904    -0.000006398  0.000024041  0.128828982
  length of vectors
     7.913731978  8.131701823  8.362366036     0.136697139  0.132741675  0.128828984

VASP's OUTCAR for polymorph F2, relaxed in r2SCAN+D3(BJ)
  FREE ENERGIE OF THE ION-ELECTRON SYSTEM (eV)
  ---------------------------------------------------
  free  energy   TOTEN  =      -546.29640752 eV
  energy  without entropy=     -546.29640752  energy(sigma->0) =     -546.29640752
 Edisp (eV)   -3.72497
  in kB      -1.05371    -1.08236    -0.98491    -0.00535    -0.05039     0.10681
  external pressure =       -1.04 kB  Pullay stress =        0.00 kB
 VOLUME and BASIS-vectors are now :
 -----------------------------------------------------------------------------
  energy-cutoff  :      600.00
  volume of cell :      423.53
      direct lattice vectors                 reciprocal lattice vectors
     6.432226894 -0.000074786 -0.000975275     0.155466214 -0.026241623 -0.004180341
     1.089733859  6.456069157 -0.000223305     0.000001635  0.154892699 -0.001095792
     0.286415012  0.072148780 10.198822438     0.000014867  0.000000882  0.098050112
  length of vectors
     6.432226968  6.547392526 10.203098457     0.157720771  0.154896575  0.098050113

VASP's OUTCAR for polymorph F2, relaxed in r2SCAN+D4
  FREE ENERGIE OF THE ION-ELECTRON SYSTEM (eV)
  ---------------------------------------------------
  free  energy   TOTEN  =      -545.90246852 eV
  energy  without entropy=     -545.90246852  energy(sigma->0) =     -545.90246852
  Edisp (eV):   -3.32732
  in kB      -1.66333    -1.68752    -1.75914     0.04830     0.05686    -0.01025
  external pressure =       -1.70 kB  Pullay stress =        0.00 kB
 VOLUME and BASIS-vectors are now :
 -----------------------------------------------------------------------------
  energy-cutoff  :      600.00
  volume of cell :      423.98
      direct lattice vectors                 reciprocal lattice vectors
     6.431941410 -0.000784171 -0.000648639     0.155470433 -0.026223070 -0.004195973
     1.089689872  6.460163674  0.002199575     0.000018768  0.154792025 -0.001030785
     0.286836131  0.067912039 10.203515115     0.000009879 -0.000035036  0.098005397
  length of vectors
     6.431941490  6.551423017 10.207771927     0.157722259  0.154795458  0.098005403

VASP's OUTCAR for polymorph F2, relaxed in r2SCAN+rVV10
  FREE ENERGIE OF THE ION-ELECTRON SYSTEM (eV)
  ---------------------------------------------------
  free  energy   TOTEN  =      -534.20585235 eV
  energy  without entropy=     -534.20585235  energy(sigma->0) =     -534.20585235
  in kB      -3.58080    -3.20889    -2.92277    -0.23857    -0.09982    -0.00908
  external pressure =       -3.24 kB  Pullay stress =        0.00 kB
 VOLUME and BASIS-vectors are now :
 -----------------------------------------------------------------------------
  energy-cutoff  :      600.00
  volume of cell :      423.08
      direct lattice vectors                 reciprocal lattice vectors
     6.433443838  0.002465563 -0.000512141     0.155447422 -0.026128503 -0.004228079
     1.084057500  6.449047388  0.002362739    -0.000059523  0.155072094 -0.001166601
     0.290293672  0.076830565 10.197996708     0.000007820 -0.000037240  0.098058532
  length of vectors
     6.433444330  6.539525858 10.202416881     0.157684737  0.155076494  0.098058540

VASP's OUTCAR for polymorph S56, relaxed in r2SCAN+D3(BJ)
  FREE ENERGIE OF THE ION-ELECTRON SYSTEM (eV)
  ---------------------------------------------------
  free  energy   TOTEN  =      -546.48189896 eV
  energy  without entropy=     -546.48189896  energy(sigma->0) =     -546.48189896
 Edisp (eV)   -3.33992
  in kB      -0.25268    -0.12389    -0.16653     0.07448     0.00628     0.02197
  external pressure =       -0.18 kB  Pullay stress =        0.00 kB
 VOLUME and BASIS-vectors are now :
 -----------------------------------------------------------------------------
  energy-cutoff  :      600.00
  volume of cell :      471.72
      direct lattice vectors                 reciprocal lattice vectors
     6.602567383  0.003567058 -0.003856914     0.151459752 -0.048376642 -0.038720842
     2.836720905  8.883415979 -0.002602995    -0.000089441  0.112583515 -0.048989441
     3.174352335  3.501784029  8.041717313     0.000072613  0.000013240  0.124317120
  length of vectors
     6.602569473  9.325345663  9.327819760     0.163644919  0.122780378  0.124317142

VASP's OUTCAR for polymorph S56, relaxed in r2SCAN+D4
  FREE ENERGIE OF THE ION-ELECTRON SYSTEM (eV)
  ---------------------------------------------------
  free  energy   TOTEN  =      -546.21675373 eV
  energy  without entropy=     -546.21675373  energy(sigma->0) =     -546.21675373
  Edisp (eV):   -3.04571
  in kB      -4.08626    -4.03512    -3.99022     0.01385    -0.03249     0.00105
  external pressure =       -4.04 kB  Pullay stress =        0.00 kB
 VOLUME and BASIS-vectors are now :
 -----------------------------------------------------------------------------
  energy-cutoff  :      600.00
  volume of cell :      475.54
      direct lattice vectors                 reciprocal lattice vectors
     6.623084684  0.000166930  0.000018256     0.150988502 -0.054536929 -0.029177159
     3.177204576  8.795561958  0.001316769    -0.000002729  0.113702105 -0.049543502
     2.862512177  3.557340065  8.163921098    -0.000000337 -0.000018217  0.122498216
  length of vectors
     6.623084686  9.351820187  9.354050032     0.163165900  0.124027123  0.122498217

VASP's OUTCAR for polymorph S56, relaxed in r2SCAN+rVV10
  FREE ENERGIE OF THE ION-ELECTRON SYSTEM (eV)
  ---------------------------------------------------
  free  energy   TOTEN  =      -534.26872272 eV
  energy  without entropy=     -534.26872272  energy(sigma->0) =     -534.26872272
  in kB      -1.47080    -1.40881    -1.27703    -0.20882    -0.12138    -0.05307
  external pressure =       -1.39 kB  Pullay stress =        0.00 kB
 VOLUME and BASIS-vectors are now :
 -----------------------------------------------------------------------------
  energy-cutoff  :      600.00
  volume of cell :      470.73
      direct lattice vectors                 reciprocal lattice vectors
     6.597948686 -0.003011924  0.003775742     0.151562337 -0.048394239 -0.038742350
     2.833994024  8.875293751  0.000352772     0.000079497  0.112648892 -0.049057699
     3.171935080  3.498537173  8.038666879    -0.000071192  0.000017787  0.124419086
  length of vectors
     6.597950454  9.316778490  9.323148593     0.163750157  0.122867559  0.124419108

VASP's OUTCAR for polymorph S75, relaxed in r2SCAN+D3(BJ)
  FREE ENERGIE OF THE ION-ELECTRON SYSTEM (eV)
  ---------------------------------------------------
  free  energy   TOTEN  =      -546.43780890 eV
  energy  without entropy=     -546.43780890  energy(sigma->0) =     -546.43780890
 Edisp (eV)   -3.32096
  in kB      -3.20440    -3.30472    -3.31848    -0.16798     0.10187    -0.06035
  external pressure =       -3.28 kB  Pullay stress =        0.00 kB
 VOLUME and BASIS-vectors are now :
 -----------------------------------------------------------------------------
  energy-cutoff  :      600.00
  volume of cell :      474.40
      direct lattice vectors                 reciprocal lattice vectors
     8.056106972 -0.000317116  0.000037174     0.124127777 -0.045285133 -0.027093306
     2.824113530  7.744068445 -0.005175942     0.000005263  0.129102924 -0.039270031
     2.503038386  2.312415955  7.602561641    -0.000000603  0.000088117  0.131508009
  length of vectors
     8.056106979  8.242950934  8.331351164     0.134879559  0.134943322  0.131508039

VASP's OUTCAR for polymorph S75, relaxed in r2SCAN+D4
  FREE ENERGIE OF THE ION-ELECTRON SYSTEM (eV)
  ---------------------------------------------------
  free  energy   TOTEN  =      -546.16935230 eV
  energy  without entropy=     -546.16935230  energy(sigma->0) =     -546.16935230
  Edisp (eV):   -3.04586
  in kB      -3.85506    -3.99843    -4.01111    -0.20573     0.08184    -0.06224
  external pressure =       -3.95 kB  Pullay stress =        0.00 kB
 VOLUME and BASIS-vectors are now :
 -----------------------------------------------------------------------------
  energy-cutoff  :      600.00
  volume of cell :      475.51
      direct lattice vectors                 reciprocal lattice vectors
     8.064802666 -0.000410600 -0.000827424     0.123990513 -0.045248256 -0.027070732
     2.827072315  7.750368189 -0.005928725     0.000002541  0.128995180 -0.039245420
     2.504895963  2.313839867  7.605487527     0.000013491  0.000095633  0.131450472
  length of vectors
     8.064802719  8.249883641  8.334974459     0.134736322  0.134833080  0.131450508

VASP's OUTCAR for polymorph S75, relaxed in r2SCAN+rVV10
  FREE ENERGIE OF THE ION-ELECTRON SYSTEM (eV)
  ---------------------------------------------------
  free  energy   TOTEN  =      -534.21964156 eV
  energy  without entropy=     -534.21964156  energy(sigma->0) =     -534.21964156
  in kB      19.27005    19.45063    19.42245     0.04082     0.03151    -0.01681
  external pressure =       19.38 kB  Pullay stress =        0.00 kB
 VOLUME and BASIS-vectors are now :
 -----------------------------------------------------------------------------
  energy-cutoff  :      600.00
  volume of cell :      470.49
      direct lattice vectors                 reciprocal lattice vectors
     8.029635290 -0.000102893 -0.002364483     0.124530079 -0.045414684 -0.027156433
     2.815236810  7.719040434  0.000879386    -0.000009941  0.129557895 -0.039396907
     2.497134079  2.308393392  7.590589916     0.000038793 -0.000029156  0.131738171
  length of vectors
     8.029635638  8.216394848  8.317536530     0.135305972  0.135415526  0.131738180

VASP's OUTCAR for polymorph S107, relaxed in r2SCAN+D3(BJ)
  FREE ENERGIE OF THE ION-ELECTRON SYSTEM (eV)
  ---------------------------------------------------
  free  energy   TOTEN  =      -546.29681637 eV
  energy  without entropy=     -546.29681637  energy(sigma->0) =     -546.29681637
 Edisp (eV)   -3.29230
  in kB      -3.69810    -3.71948    -3.85245     0.05307    -0.10455     0.00193
  external pressure =       -3.76 kB  Pullay stress =        0.00 kB
 VOLUME and BASIS-vectors are now :
 -----------------------------------------------------------------------------
  energy-cutoff  :      600.00
  volume of cell :      479.53
      direct lattice vectors                 reciprocal lattice vectors
     8.200340604 -0.003668801 -0.007961780     0.121890877 -0.042369556 -0.037409378
     2.694818701  7.752636285 -0.000052000     0.000031123  0.128977379 -0.027377648
     2.869989122  1.599690890  7.539481045     0.000128718 -0.000043853  0.132595430
  length of vectors
     8.200345289  8.207643828  8.224331154     0.134357831  0.131851055  0.132595500

VASP's OUTCAR for polymorph S107, relaxed in r2SCAN+D4
  FREE ENERGIE OF THE ION-ELECTRON SYSTEM (eV)
  ---------------------------------------------------
  free  energy   TOTEN  =      -546.03362284 eV
  energy  without entropy=     -546.03362284  energy(sigma->0) =     -546.03362284
  Edisp (eV):   -3.02289
  in kB      -1.24827    -1.31735    -1.45157     0.01847    -0.10723     0.02225
  external pressure =       -1.34 kB  Pullay stress =        0.00 kB
 VOLUME and BASIS-vectors are now :
 -----------------------------------------------------------------------------
  energy-cutoff  :      600.00
  volume of cell :      480.50
      direct lattice vectors                 reciprocal lattice vectors
     8.204407720 -0.003184798 -0.010501995     0.121821485 -0.042298900 -0.037341163
     2.696614283  7.763231213  0.003465800     0.000014874  0.128819429 -0.027445205
     2.869170345  1.606257494  7.540838112     0.000169652 -0.000118115  0.132571864
  length of vectors
     8.204415060  8.218241872  8.226569214     0.134253616  0.131710610  0.132572025

VASP's OUTCAR for polymorph S107, relaxed in r2SCAN+rVV10
  FREE ENERGIE OF THE ION-ELECTRON SYSTEM (eV)
  ---------------------------------------------------
  free  energy   TOTEN  =      -534.04655770 eV
  energy  without entropy=     -534.04655770  energy(sigma->0) =     -534.04655770
  in kB      -9.79384    -9.63422    -9.77291     0.02745     0.13192    -0.01463
  external pressure =       -9.73 kB  Pullay stress =        0.00 kB
 VOLUME and BASIS-vectors are now :
 -----------------------------------------------------------------------------
  energy-cutoff  :      600.00
  volume of cell :      482.34
      direct lattice vectors                 reciprocal lattice vectors
     8.215193033 -0.001703821 -0.010574493     0.121668906 -0.042273570 -0.037299660
     2.701562460  7.773380535  0.002348713    -0.000008577  0.128655416 -0.027392669
     2.873177297  1.607703066  7.550015053     0.000170411 -0.000099231  0.132406347
  length of vectors
     8.215200015  8.229452605  8.236660988     0.134095645  0.131539251  0.132406494

VASP's OUTCAR for polymorph S91, relaxed in r2SCAN+D3(BJ)
  FREE ENERGIE OF THE ION-ELECTRON SYSTEM (eV)
  ---------------------------------------------------
  free  energy   TOTEN  =      -546.28877375 eV
  energy  without entropy=     -546.28877375  energy(sigma->0) =     -546.28877375
 Edisp (eV)   -3.18227
  in kB      -4.56232    -4.64346    -4.74673    -0.01059    -0.00542     0.08689
  external pressure =       -4.65 kB  Pullay stress =        0.00 kB
 VOLUME and BASIS-vectors are now :
 -----------------------------------------------------------------------------
  energy-cutoff  :      600.00
  volume of cell :      495.41
      direct lattice vectors                 reciprocal lattice vectors
     8.092038297 -0.000213753  0.003267956     0.123589313 -0.043554938 -0.030222288
     2.750406040  7.803750789  0.000956657     0.000019277  0.128141538 -0.039351353
     2.767693725  2.409090374  7.846182471    -0.000051478  0.000002517  0.127467901
  length of vectors
     8.092038959  8.274252878  8.661779514     0.134479506  0.134047690  0.127467911

VASP's OUTCAR for polymorph S91, relaxed in r2SCAN+D4
  FREE ENERGIE OF THE ION-ELECTRON SYSTEM (eV)
  ---------------------------------------------------
  free  energy   TOTEN  =      -546.03746492 eV
  energy  without entropy=     -546.03746492  energy(sigma->0) =     -546.03746492
  Edisp (eV):   -2.92492
  in kB      -4.75287    -4.47576    -4.36284    -0.04873     0.10483    -0.02912
  external pressure =       -4.53 kB  Pullay stress =        0.00 kB
 VOLUME and BASIS-vectors are now :
 -----------------------------------------------------------------------------
  energy-cutoff  :      600.00
  volume of cell :      496.88
      direct lattice vectors                 reciprocal lattice vectors
     8.102973096  0.002380183  0.031128478     0.123539861 -0.043425340 -0.030094930
     2.753145057  7.808793433  0.034013938     0.000112070  0.128191012 -0.038974590
     2.757893162  2.390775104  7.871409465    -0.000489038 -0.000382208  0.127329482
  length of vectors
     8.103033238  8.279989102  8.676454763     0.134363545  0.133984950  0.127330995
